# A search for the first reaction for S354: Cs7K6Rb7Tl7N9

Its self-consistent runs, the preliminary ones and those for corrections included. Energies and band edges depend on the cutoff and k-points, and different programs and functionals share no zero
| Program | Functional | Cutoff (eV) | Cell | Å³/atom | k-points | Energy (eV) | Pressure (GPa) | Largest force (eV/Å) |
| --- | --- | --- | --- | --- | --- | --- | --- | --- |
| VASP | r2scan+rvv10 (spin) | 500 | Cs1N2 | 24.504 | 17 | −45.07152 |  | 0.1983 |
| VASP | r2scan+rvv10 (spin) | 600 | Cs1N2 | 24.120 | 30 | −45.09608 | −0.010 | 0.0131 |
| VASP | r2scan+rvv10 (spin) | 600 | Cs1N2 | 24.117 | 30 | −45.09607 | −0.009 | 0.0129 |
| VASP | r2scan+rvv10 | 600 | Cs1N2 | 24.120 | 250 | −45.09243 | −0.037 | 0.0123 |
| VASP | r2scan+rvv10 (spin) | 500 | Cs12Tl12 | 48.691 | 5 | −951.09213 |  | 0.2250 |
| VASP | r2scan+rvv10 | 600 | Cs12Tl12 | 46.493 | 5 | −951.25205 | 0.006 | 0.0216 |
| VASP | r2scan+rvv10 | 600 | Cs12Tl12 | 46.493 | 8 | −951.22345 | −0.009 | 0.0246 |
| VASP | r2scan+rvv10 (spin) | 500 | K12Tl12 | 39.830 | 5 | −733.11582 |  | 0.0984 |
| VASP | r2scan+rvv10 | 600 | K12Tl12 | 38.493 | 5 | −733.22272 | 0.036 | 0.0086 |
| VASP | r2scan+rvv10 | 600 | K12Tl12 | 38.493 | 10 | −733.19667 | 0.027 | 0.0251 |
| VASP | r2scan+rvv10 (spin) | 500 | Rb12Tl12 | 44.359 | 5 | −825.49081 |  | 0.1629 |
| VASP | r2scan+rvv10 | 600 | Rb12Tl12 | 42.585 | 5 | −825.61455 | 0.021 | 0.0068 |
| VASP | r2scan+rvv10 | 600 | Rb12Tl12 | 42.585 | 8 | −825.56567 | 0.011 | 0.0192 |
| VASP | r2scan+rvv10 (spin) | 500 | Cs2K2N8 | 22.506 | 5 | −143.77656 |  | 0.4040 |
| VASP | r2scan+rvv10 (spin) | 600 | Cs2K2N8 | 21.880 | 8 | −143.85185 | −0.027 | 0.0079 |
| VASP | r2scan+rvv10 | 500 | Cs2K2N8 | 21.880 | 18 | −143.64476 |  | 0.2357 |
| VASP | r2scan+rvv10 (spin) | 500 | Cs2K2N8 | 21.880 | 18 | −143.81057 |  | 0.1076 |
| VASP | r2scan+rvv10 (spin) | 600 | Cs2K2N8 | 21.880 | 27 | −143.84713 | 0.009 | 0.0414 |
| VASP | r2scan+rvv10 (spin) | 500 | Cs2Ta2N4 | 21.162 | 6 | −199.13611 |  | 0.0173 |
| VASP | r2scan+rvv10 | 600 | Cs2Ta2N4 | 20.933 | 5 | −199.19576 | 0.131 | 0.0121 |
| VASP | r2scan+rvv10 | 600 | Cs2Ta2N4 | 20.933 | 18 | −199.18068 | 0.179 | 0.0137 |
| VASP | r2scan+rvv10 (spin) | 500 | K16Ta16N32 | 18.495 | 4 | −1301.87411 |  | 0.1569 |
| VASP | r2scan+rvv10 | 600 | K16Ta16N32 | 17.922 | 3 | −1302.24093 | −0.003 | 0.0328 |
| VASP | r2scan+rvv10 | 600 | K16Ta16N32 | 17.922 | 9 | −1302.25012 | −0.016 | 0.0332 |
| VASP | r2scan+rvv10 (spin) | 500 | K1Rb1N4 | 20.228 | 18 | −61.42690 |  | 0.1767 |
| VASP | r2scan+rvv10 | 600 | K1Rb1N4 | 18.591 | 21 | −61.47591 | −0.015 | 0.0168 |
| VASP | r2scan+rvv10 | 600 | K1Rb1N4 | 18.817 | 24 | −61.47746 | 0.015 | 0.0169 |
| VASP | r2scan+rvv10 | 600 | K1Rb1N4 | 18.817 | 101 | −61.47025 | −0.013 | 0.0310 |
